# The study of self-trapping for F2-1: Si3SnGeO9

Its other runs
| Program | Run | Functional | Cutoff or basis | Atoms | k-mesh | Energy (eV) | Levels round the gap (eV) |
| --- | --- | --- | --- | --- | --- | --- | --- |
| VASP | supercell | pbesol | 300 eV | 56 | one point | −421.71789 | 1.795 1.903 5.611 5.789 |
| VASP | supercell | r2scan+rvv10 | 420 eV | 56 | one point | −604.40378 | 1.642 1.713 6.008 6.209 |
| VASP | supercell distorted for a carrier | pbesol | 300 eV | 56 | one point | −421.12060 | 1.902 2.894 5.601 5.811 |
| VASP | supercell distorted for a carrier | pbesol | 300 eV | 56 | one point | −421.10545 | 1.890 2.916 5.599 5.808 |
| VASP | supercell distorted for a carrier | pbesol | 300 eV | 56 | one point | −421.12992 | 1.875 2.894 5.601 5.805 |
| VASP | supercell distorted for a carrier | pbesol | 300 eV | 56 | one point | −421.14332 | 1.883 2.877 5.598 5.809 |
| VASP | supercell distorted for a carrier | pbesol | 300 eV | 56 | one point | −421.08340 | 1.865 2.940 5.599 5.800 |
| VASP | supercell distorted for a carrier | pbesol | 300 eV | 56 | one point | −421.06432 | 1.900 2.951 5.595 5.806 |
| VASP | supercell distorted for a carrier | pbesol | 300 eV | 56 | one point | −421.15790 | 1.872 2.864 5.604 5.812 |
| VASP | supercell distorted for a carrier | r2scan+rvv10 | 420 eV | 56 | one point | −603.74089 | 1.720 2.819 6.036 6.221 |
| VASP | supercell | pbesol | 300 eV | 56 | one point | −421.71807 | 1.801 1.909 5.613 5.787 |
| VASP | supercell distorted for a carrier | pbesol | 300 eV | 56 | one point | −421.38717 | 1.971 2.508 5.636 5.839 |
| VASP | supercell distorted for a carrier | pbesol | 300 eV | 56 | one point | −421.42493 | 2.266 2.323 5.654 5.849 |
| VASP | supercell distorted for a carrier | pbesol | 300 eV | 56 | one point | −421.39373 | 2.268 2.414 5.628 5.846 |
| VASP | supercell distorted for a carrier | pbesol | 300 eV | 56 | one point | −421.32944 | 1.999 2.573 5.646 5.850 |
| VASP | supercell distorted for a carrier | pbesol | 300 eV | 56 | one point | −421.49190 | 2.168 2.286 5.663 5.863 |
| VASP | supercell distorted for a carrier | pbesol | 300 eV | 56 | one point | −421.40938 | 2.253 2.407 5.634 5.854 |
| VASP | supercell distorted for a carrier | r2scan+rvv10 | 420 eV | 56 | one point | −604.07765 | 2.137 2.266 6.088 6.312 |
